# A pull to the peak of the stress for F1-1: LuTiFeIrPt

Its self-consistent runs, the preliminary ones and those for corrections included. Energies and band edges depend on the cutoff and k-points, and different programs and functionals share no zero
| Program | Functional | Cutoff (eV) | Cell | Å³/atom | k-points | Energy (eV) | Pressure (GPa) | Largest force (eV/Å) |
| --- | --- | --- | --- | --- | --- | --- | --- | --- |
| Our DFT code | r2scan+rvv10 (spin) | 500 | Lu4Ti4Fe4Ir4Pt4 | 16.299 | 14 | −184853.00188 | 0.680 | 0.4108 |
| Our DFT code | r2scan+rvv10 (spin) | 500 | Lu4Ti4Fe4Ir4Pt4 | 16.249 | 40 | −184853.17774 | 0.004 | 0.0007 |
| Our DFT code | r2scan+rvv10 (spin) | 500 | Lu4Ti4Fe4Ir4Pt4 | 16.249 | 75 | −184853.17321 | 0.015 | 0.0032 |
| Our DFT code | r2scan+rvv10 (spin) | 500 | Lu4Ti4Fe4Ir4Pt4 | 16.320 | 60 | −184853.15516 | −0.621 | 0.0001 |
| Our DFT code | r2scan+rvv10 (spin) | 500 | Lu4Ti4Fe4Ir4Pt4 | 16.507 | 60 | −184853.12576 | −2.358 | 0.0011 |
| Our DFT code | r2scan+rvv10 (spin) | 500 | Lu4Ti4Fe4Ir4Pt4 | 16.456 | 60 | −184853.13567 | −2.160 | 0.0008 |
| Our DFT code | r2scan+rvv10 (spin) | 500 | Lu4Ti4Fe4Ir4Pt4 | 16.306 | 60 | −184853.15605 | −0.542 | 0.0013 |
| Our DFT code | r2scan+rvv10 (spin) | 500 | Lu4Ti4Fe4Ir4Pt4 | 16.463 | 60 | −184852.91385 | −1.802 | 0.0018 |
| Our DFT code | r2scan+rvv10 (spin) | 500 | Lu4Ti4Fe4Ir4Pt4 | 16.513 | 60 | −184852.92038 | −2.031 | 0.0019 |
| Our DFT code | r2scan+rvv10 (spin) | 500 | Lu4Ti4Fe4Ir4Pt4 | 16.521 | 60 | −184852.92055 | −2.021 | 0.0006 |
| Our DFT code | r2scan+rvv10 (spin) | 500 | Lu4Ti4Fe4Ir4Pt4 | 16.788 | 60 | −184852.26998 | −3.005 | 0.0064 |
| Our DFT code | r2scan+rvv10 (spin) | 500 | Lu4Ti4Fe4Ir4Pt4 | 16.852 | 60 | −184852.27690 | −3.274 | 0.0007 |
| Our DFT code | r2scan+rvv10 (spin) | 500 | Lu4Ti4Fe4Ir4Pt4 | 17.156 | 60 | −184851.44116 | −3.243 | 0.0085 |
| Our DFT code | r2scan+rvv10 (spin) | 500 | Lu4Ti4Fe4Ir4Pt4 | 17.239 | 60 | −184851.45401 | −3.577 | 0.0077 |
| Our DFT code | r2scan+rvv10 (spin) | 500 | Lu4Ti4Fe4Ir4Pt4 | 17.407 | 60 | −184851.43742 | −4.225 | 0.0058 |
| Our DFT code | r2scan+rvv10 (spin) | 500 | Lu4Ti4Fe4Ir4Pt4 | 17.286 | 60 | −184851.46061 | −3.679 | 0.0046 |
| Our DFT code | r2scan+rvv10 (spin) | 500 | Lu4Ti4Fe4Ir4Pt4 | 17.296 | 60 | −184851.46084 | −3.728 | 0.0093 |
| Our DFT code | r2scan+rvv10 (spin) | 500 | Lu4Ti4Fe4Ir4Pt4 | 17.693 | 60 | −184850.58459 | −3.695 | 0.0067 |
| Our DFT code | r2scan+rvv10 (spin) | 500 | Lu4Ti4Fe4Ir4Pt4 | 17.645 | 60 | −184850.60456 | −3.648 | 0.0015 |
| Our DFT code | r2scan+rvv10 (spin) | 500 | Lu4Ti4Fe4Ir4Pt4 | 17.971 | 60 | −184849.79765 | −3.119 | 0.0063 |
| Our DFT code | r2scan+rvv10 (spin) | 500 | Lu4Ti4Fe4Ir4Pt4 | 18.004 | 60 | −184849.79874 | −3.294 | 0.0045 |
| Our DFT code | r2scan+rvv10 (spin) | 500 | Lu4Ti4Fe4Ir4Pt4 | 18.031 | 60 | −184849.79889 | −3.436 | 0.0018 |
| Our DFT code | r2scan+rvv10 (spin) | 500 | Lu4Ti4Fe4Ir4Pt4 | 17.079 | 60 | −184851.87791 | −3.592 | 0.0016 |
| Our DFT code | r2scan+rvv10 (spin) | 500 | Lu4Ti4Fe4Ir4Pt4 | 17.083 | 60 | −184851.88014 | −3.456 | 0.0013 |
| Our DFT code | r2scan+rvv10 (spin) | 500 | Lu4Ti4Fe4Ir4Pt4 | 17.153 | 60 | −184851.84615 | −3.239 | 0.0008 |
| Our DFT code | r2scan+rvv10 (spin) | 500 | Lu4Ti4Fe4Ir4Pt4 | 17.098 | 60 | −184851.88195 | −3.418 | 0.0044 |
| Our DFT code | r2scan+rvv10 (spin) | 500 | Lu4Ti4Fe4Ir4Pt4 | 17.107 | 60 | −184851.88253 | −3.440 | 0.0028 |
| Our DFT code | r2scan+rvv10 (spin) | 500 | Lu4Ti4Fe4Ir4Pt4 | 17.202 | 60 | −184851.67442 | −3.605 | 0.0075 |
